# Core levels in the ground state: BaReMo5, polymorph F1 (part 2 of 2)

Calculated with VASP (r²SCAN).

BaReMo5 is treated as an alloy, with no charges.

## BaReMo5, polymorph F1, ordering F1-345

A level's depth is the Fermi level less its own energy:

| Site | Shell | Depth in r²SCAN (eV) | Depth in LAK (eV) |
| --- | --- | --- | --- |
| Mo1 | 3d | 231.883 | 236.195 |
| Mo2 | 3d | 231.693 | 235.967 |
| Mo3 | 3d | 231.650 | 235.917 |
| Mo4 | 3d | 231.797 | 236.073 |
| Mo5 | 3d | 231.785 | 236.077 |
| Mo6 | 3d | 231.781 | 236.047 |
| Mo7 | 3d | 231.642 | 235.903 |
| Mo8 | 3d | 231.659 | 235.917 |
| Mo9 | 3d | 231.746 | 236.027 |
| Mo10 | 3d | 231.783 | 236.050 |
| Mo11 | 3d | 231.769 | 236.050 |
| Mo12 | 3d | 231.788 | 236.069 |
| Mo13 | 3d | 231.757 | 236.049 |
| Mo14 | 3d | 231.758 | 236.051 |
| Mo15 | 3d | 231.751 | 236.031 |
| Mo16 | 3d | 231.885 | 236.198 |
| Mo17 | 3d | 231.780 | 236.060 |
| Mo18 | 3d | 231.693 | 235.967 |
| Mo19 | 3d | 231.636 | 235.901 |
| Mo20 | 3d | 231.798 | 236.073 |
| Mo21 | 3d | 231.782 | 236.051 |
| Mo22 | 3d | 231.642 | 235.905 |
| Mo23 | 3d | 231.663 | 235.920 |
| Mo24 | 3d | 231.781 | 236.065 |
| Mo25 | 3d | 231.790 | 236.060 |
| Mo26 | 3d | 231.748 | 236.015 |
| Mo27 | 3d | 231.775 | 236.057 |
| Mo28 | 3d | 231.800 | 236.084 |
| Mo29 | 3d | 231.757 | 236.025 |
| Mo30 | 3d | 231.219 | 235.468 |
| Ba1 | 3d | 782.598 | 789.799 |
| Ba2 | 3d | 782.522 | 789.762 |
| Ba3 | 3d | 781.221 | 788.429 |
| Ba4 | 3d | 781.346 | 788.554 |
| Ba5 | 3d | 782.534 | 789.771 |
| Ba6 | 3d | 782.612 | 789.823 |
| Re1 | 4f | 49.422 | 53.152 |
| Re2 | 4f | 49.502 | 53.217 |
| Re3 | 4f | 49.520 | 53.235 |
| Re4 | 4f | 49.521 | 53.252 |
| Re5 | 4f | 48.797 | 52.489 |
| Re6 | 4f | 49.423 | 53.152 |

## BaReMo5, polymorph F1, ordering F1-1470

Within 0.02 Å its space group is Pmm2, and its cell of 42 atoms has these vectors in Å, which fix x, y and z: a₁ = (4.4293, 0.0000, 0.0000); a₂ = (0.0000, 4.4283, 0.0000); a₃ = (0.0000, 0.0000, 46.4269). Each atom's number in VASP's tables for this cell (a supercell has its own), its site and its fractional coordinates are:

```
  1 Mo1   0.50000 0.50000 0.18808
  2 Mo2   0.50000 0.50000 0.12036
  3 Mo3   0.50000 0.00000 0.28891
  4 Mo4   0.50000 0.50000 0.25550
  5 Mo5   0.50000 0.00000 0.22086
  6 Mo6   0.50000 0.50000 0.39086
  7 Mo7   0.50000 0.00000 0.35651
  8 Mo8   0.50000 0.00000 0.49195
  9 Mo9   0.50000 0.50000 0.45840
 10 Mo10  0.50000 0.00000 0.42412
 11 Mo11  0.50000 0.50000 0.59407
 12 Mo12  0.50000 0.00000 0.55974
 13 Mo13  0.50000 0.50000 0.52646
 14 Mo14  0.50000 0.00000 0.62655
 15 Mo15  0.00000 0.00000 0.18803
 16 Mo16  0.00000 0.50000 0.15516
 17 Mo17  0.00000 0.00000 0.12039
 18 Mo18  0.00000 0.50000 0.28994
 19 Mo19  0.00000 0.00000 0.25565
 20 Mo20  0.00000 0.50000 0.22227
 21 Mo21  0.00000 0.50000 0.35730
 22 Mo22  0.00000 0.00000 0.32328
 23 Mo23  0.00000 0.50000 0.49280
 24 Mo24  0.00000 0.00000 0.45860
 25 Mo25  0.00000 0.50000 0.42486
 26 Mo26  0.00000 0.00000 0.59413
 27 Mo27  0.00000 0.50000 0.56112
 28 Mo28  0.00000 0.00000 0.52640
 29 Mo29  0.00000 0.50000 0.09074
 30 Mo30  0.00000 0.50000 0.63047
 31 Ba1   0.00000 0.50000 0.99049
 32 Ba2   0.00000 0.50000 0.84823
 33 Ba3   0.00000 0.50000 0.72129
 34 Ba4   0.50000 0.00000 0.05778
 35 Ba5   0.50000 0.00000 0.91962
 36 Ba6   0.50000 0.00000 0.77972
 37 Re1   0.50000 0.00000 0.15222
 38 Re2   0.50000 0.50000 0.32329
 39 Re3   0.00000 0.00000 0.66226
 40 Re4   0.50000 0.50000 0.66228
 41 Re5   0.00000 0.00000 0.39092
 42 Re6   0.50000 0.00000 0.68818
```

| Site | Atoms in the cell | Neighbours (within 1.2 times either atom's nearest, as they are or scaled by covalent radii, with no atom but hydrogen between; a cation among anions lists only those) |
| --- | --- | --- |
| Mo1 | 1 | 6 Mo at 2.69–2.72 Å; 2 Re at 2.77 Å; 6 Mo at 3.13–3.14 Å |
| Mo2 | 1 | 4 Mo at 2.61–2.74 Å; 2 Re at 2.66 Å; 1 Mo at 3.14 Å; 2 Ba at 3.65 Å |
| Mo3 | 1 | 6 Mo at 2.70–2.73 Å; 2 Re at 2.73 Å; 6 Mo at 3.13–3.16 Å |
| Mo4 | 1 | 8 Mo at 2.70–2.74 Å; 5 Mo at 3.13 Å; 1 Re at 3.15 Å |
| Mo5 | 1 | 8 Mo at 2.69–2.74 Å; 5 Mo at 3.13–3.16 Å; 1 Re at 3.19 Å |
| Mo6 | 1 | 8 Mo at 2.70–2.73 Å; 5 Re at 3.13–3.14 Å; 1 Mo at 3.14 Å |
| Mo7 | 1 | 4 Re at 2.70–2.73 Å; 4 Mo at 2.70–2.73 Å; 6 Mo at 3.13–3.14 Å |
| Mo8 | 1 | 8 Mo at 2.70–2.73 Å; 6 Mo at 3.13–3.15 Å |
| Mo9 | 1 | 8 Mo at 2.71–2.73 Å; 6 Mo at 3.13–3.16 Å |
| Mo10 | 1 | 2 Re at 2.70 Å; 6 Mo at 2.70–2.73 Å; 6 Mo at 3.13–3.15 Å |
| Mo11 | 1 | 13 Mo at 2.68–3.14 Å; 1 Re at 3.17 Å |
| Mo12 | 1 | 8 Mo at 2.70–2.73 Å; 6 Mo at 3.10–3.15 Å |
| Mo13 | 1 | 8 Mo at 2.70–2.74 Å; 6 Mo at 3.13–3.16 Å |
| Mo14 | 1 | 4 Mo at 2.68 Å; 5 Re at 2.77–2.86 Å; 5 Mo at 3.10–3.14 Å |
| Mo15 | 1 | 6 Mo at 2.69–2.73 Å; 2 Re at 2.77 Å; 6 Mo at 3.13–3.14 Å |
| Mo16 | 1 | 10 Mo at 2.69–3.12 Å; 4 Re at 3.13 Å |
| Mo17 | 1 | 4 Mo at 2.61–2.74 Å; 2 Re at 2.66 Å; 1 Mo at 3.14 Å; 2 Ba at 3.65 Å |
| Mo18 | 1 | 6 Mo at 2.70–2.73 Å; 2 Re at 2.70 Å; 6 Mo at 3.13–3.14 Å |
| Mo19 | 1 | 8 Mo at 2.70–2.74 Å; 6 Mo at 3.13–3.14 Å |
| Mo20 | 1 | 8 Mo at 2.70–2.73 Å; 6 Mo at 3.12–3.14 Å |
| Mo21 | 1 | 4 Mo at 2.71–2.72 Å; 4 Re at 2.71–2.72 Å; 6 Mo at 3.13–3.14 Å |
| Mo22 | 1 | 8 Mo at 2.70–2.73 Å; 5 Re at 3.13–3.14 Å; 1 Mo at 3.14 Å |
| Mo23 | 1 | 8 Mo at 2.71–2.73 Å; 6 Mo at 3.13–3.17 Å |
| Mo24 | 1 | 8 Mo at 2.70–2.73 Å; 5 Mo at 3.13–3.15 Å; 1 Re at 3.14 Å |
| Mo25 | 1 | 6 Mo at 2.71–2.72 Å; 2 Re at 2.72 Å; 6 Mo at 3.13–3.15 Å |
| Mo26 | 1 | 13 Mo at 2.68–3.14 Å; 1 Re at 3.16 Å |
| Mo27 | 1 | 8 Mo at 2.69–2.74 Å; 6 Mo at 3.13–3.22 Å |
| Mo28 | 1 | 8 Mo at 2.70–2.74 Å; 6 Mo at 3.13–3.15 Å |
| Mo29 | 1 | 4 Mo at 2.61 Å; 1 Mo at 2.99 Å; 4 Ba at 3.49 Å; 1 Ba at 4.65 Å |
| Mo30 | 1 | 4 Re at 2.66 Å; 4 Mo at 2.78 Å; 5 Mo at 3.14–3.22 Å; 1 Ba at 4.22 Å |
| Ba1 | 1 | 12 Ba at 4.42–4.54 Å; 1 Mo at 4.65 Å |
| Ba2 | 1 | 12 Ba at 4.43–4.56 Å |
| Ba3 | 1 | 8 Re at 3.49–3.52 Å; 8 Ba at 4.14–4.43 Å; 1 Mo at 4.22 Å |
| Ba4 | 1 | 8 Mo at 3.49–3.65 Å; 8 Ba at 4.42–4.43 Å |
| Ba5 | 1 | 12 Ba at 4.43–4.56 Å |
| Ba6 | 1 | 12 Ba at 4.14–4.46 Å; 1 Re at 4.25 Å |
| Re1 | 1 | 8 Mo at 2.66–2.77 Å; 5 Mo at 3.13–3.19 Å |
| Re2 | 1 | 8 Mo at 2.70–2.73 Å; 6 Mo at 3.13–3.15 Å |
| Re3 | 1 | 2 Re at 2.52 Å; 4 Mo at 2.66–2.77 Å; 1 Mo at 3.16 Å; 2 Ba at 3.52 Å |
| Re4 | 1 | 2 Re at 2.52 Å; 4 Mo at 2.66–2.77 Å; 1 Mo at 3.17 Å; 2 Ba at 3.52 Å |
| Re5 | 1 | 8 Mo at 2.70–2.73 Å; 6 Mo at 3.13–3.14 Å |
| Re6 | 1 | 4 Re at 2.52 Å; 1 Mo at 2.86 Å; 4 Ba at 3.49 Å; 1 Ba at 4.25 Å |

The ground state in r²SCAN, on a 8×8×1 mesh, where the Fermi level is at 9.1497 eV. Its core levels, by atom, are:

```
       N       E                     dE             d eps       ncg     rms          rms(c)
DAV:  36    -0.129278794231E+04   -0.43038E-05   -0.41223E-05 13112   0.307E-02
   1 F= -.12927879E+04 E0= -.12927039E+04  d E =-.168173E+00

the core state eigenenergies are
   1-  1s -19903.8667  2s  -2821.9115  2p  -2526.9378  3s   -480.1560  3p   -382.2045
       3d   -222.6073
   2-  1s -19903.8206  2s  -2821.8359  2p  -2526.8649  3s   -480.0633  3p   -382.1115
       3d   -222.5139
   3-  1s -19903.8666  2s  -2821.9175  2p  -2526.9435  3s   -480.1622  3p   -382.2108
       3d   -222.6140
   4-  1s -19903.7766  2s  -2821.8166  2p  -2526.8432  3s   -480.0625  3p   -382.1110
       3d   -222.5134
   5-  1s -19903.8032  2s  -2821.8435  2p  -2526.8701  3s   -480.0877  3p   -382.1363
       3d   -222.5388
   6-  1s -19903.8684  2s  -2821.8995  2p  -2526.9265  3s   -480.1460  3p   -382.1944
       3d   -222.5962
   7-  1s -19904.0056  2s  -2822.0631  2p  -2527.0887  3s   -480.3065  3p   -382.3551
       3d   -222.7588
   8-  1s -19903.7510  2s  -2821.7945  2p  -2526.8210  3s   -480.0383  3p   -382.0869
       3d   -222.4897
   9-  1s -19903.7472  2s  -2821.7925  2p  -2526.8187  3s   -480.0391  3p   -382.0877
       3d   -222.4903
  10-  1s -19903.8976  2s  -2821.9494  2p  -2526.9753  3s   -480.1932  3p   -382.2418
       3d   -222.6451
  11-  1s -19903.7727  2s  -2821.8110  2p  -2526.8377  3s   -480.0555  3p   -382.1040
       3d   -222.5064
  12-  1s -19903.7696  2s  -2821.8110  2p  -2526.8376  3s   -480.0547  3p   -382.1033
       3d   -222.5059
  13-  1s -19903.7434  2s  -2821.7858  2p  -2526.8123  3s   -480.0298  3p   -382.0783
       3d   -222.4810
  14-  1s -19903.9078  2s  -2821.9511  2p  -2526.9775  3s   -480.1965  3p   -382.2451
       3d   -222.6477
  15-  1s -19903.8671  2s  -2821.9120  2p  -2526.9383  3s   -480.1564  3p   -382.2050
       3d   -222.6078
  16-  1s -19903.9200  2s  -2821.9488  2p  -2526.9763  3s   -480.1894  3p   -382.2378
       3d   -222.6399
  17-  1s -19903.8232  2s  -2821.8390  2p  -2526.8679  3s   -480.0664  3p   -382.1147
       3d   -222.5171
  18-  1s -19903.8865  2s  -2821.9373  2p  -2526.9633  3s   -480.1813  3p   -382.2299
       3d   -222.6331
  19-  1s -19903.7767  2s  -2821.8217  2p  -2526.8480  3s   -480.0674  3p   -382.1160
       3d   -222.5187
  20-  1s -19903.7913  2s  -2821.8364  2p  -2526.8627  3s   -480.0829  3p   -382.1315
       3d   -222.5342
  21-  1s -19903.9993  2s  -2822.0565  2p  -2527.0821  3s   -480.3004  3p   -382.3491
       3d   -222.7527
  22-  1s -19903.8685  2s  -2821.9013  2p  -2526.9283  3s   -480.1482  3p   -382.1966
       3d   -222.5985
  23-  1s -19903.7557  2s  -2821.8001  2p  -2526.8265  3s   -480.0434  3p   -382.0920
       3d   -222.4948
  24-  1s -19903.7495  2s  -2821.7893  2p  -2526.8158  3s   -480.0356  3p   -382.0841
       3d   -222.4864
  25-  1s -19903.8819  2s  -2821.9322  2p  -2526.9582  3s   -480.1762  3p   -382.2248
       3d   -222.6279
  26-  1s -19903.7668  2s  -2821.8047  2p  -2526.8315  3s   -480.0495  3p   -382.0980
       3d   -222.5003
  27-  1s -19903.8021  2s  -2821.8471  2p  -2526.8736  3s   -480.0893  3p   -382.1379
       3d   -222.5409
  28-  1s -19903.7378  2s  -2821.7805  2p  -2526.8070  3s   -480.0248  3p   -382.0733
       3d   -222.4760
  29-  1s -19903.4730  2s  -2821.3892  2p  -2526.4243  3s   -479.6199  3p   -381.6673
       3d   -222.0636
  30-  1s -19903.9813  2s  -2822.0364  2p  -2527.0626  3s   -480.2708  3p   -382.3195
       3d   -222.7237
  31-  1s -37373.1717  2s  -5925.5691  2p  -5319.0226  3s  -1252.8152  3p  -1057.1978
       3d   -773.4654  4s   -240.9182  4p   -177.2080  4d    -84.1745
  32-  1s -37373.0729  2s  -5925.4706  2p  -5318.9240  3s  -1252.7165  3p  -1057.0991
       3d   -773.3667  4s   -240.8187  4p   -177.1084  4d    -84.0747
  33-  1s -37371.5171  2s  -5923.9086  2p  -5317.3615  3s  -1251.1682  3p  -1055.5508
       3d   -771.8162  4s   -239.3027  4p   -175.5956  4d    -82.5676
  34-  1s -37371.8947  2s  -5924.2868  2p  -5317.7400  3s  -1251.5422  3p  -1055.9247
       3d   -772.1907  4s   -239.6689  4p   -175.9611  4d    -82.9319
  35-  1s -37373.1105  2s  -5925.5092  2p  -5318.9626  3s  -1252.7552  3p  -1057.1378
       3d   -773.4055  4s   -240.8576  4p   -177.1475  4d    -84.1140
  36-  1s -37373.0176  2s  -5925.4099  2p  -5318.8636  3s  -1252.6570  3p  -1057.0396
       3d   -773.3067  4s   -240.7634  4p   -177.0535  4d    -84.0198
  37-  1s -71819.9642  2s -12481.6729  2p -10899.1560  3s  -2898.0447  3p  -2429.9612
       3d  -1900.7877  4s   -605.3327  4p   -450.8627  4d   -256.6336  4f    -40.2608
  38-  1s -71820.0719  2s -12481.7835  2p -10899.2663  3s  -2898.1575  3p  -2430.0741
       3d  -1900.9004  4s   -605.4501  4p   -450.9805  4d   -256.7521  4f    -40.3804
  39-  1s -71819.9313  2s -12481.6236  2p -10899.1072  3s  -2897.9932  3p  -2429.9097
       3d  -1900.7354  4s   -605.2826  4p   -450.8123  4d   -256.5824  4f    -40.2098
  40-  1s -71819.9250  2s -12481.6170  2p -10899.1007  3s  -2897.9867  3p  -2429.9032
       3d  -1900.7289  4s   -605.2762  4p   -450.8059  4d   -256.5760  4f    -40.2034
  41-  1s -71820.0643  2s -12481.7753  2p -10899.2581  3s  -2898.1491  3p  -2430.0656
       3d  -1900.8919  4s   -605.4411  4p   -450.9715  4d   -256.7430  4f    -40.3712
  42-  1s -71819.4914  2s -12481.1792  2p -10898.6625  3s  -2897.5610  3p  -2429.4776
       3d  -1900.3009  4s   -604.8699  4p   -450.4014  4d   -256.1731  4f    -39.8082
```

The ground state in LAK, on a 8×8×1 mesh, where the Fermi level is at 9.3575 eV. Its core levels, by atom, are:

```
       N       E                     dE             d eps       ncg     rms          rms(c)
DAV:  68     0.940869582762E+03    0.39758E-05   -0.24994E-05 13248   0.322E-02
   1 F= 0.94086958E+03 E0= 0.94094397E+03  d E =-.148765E+00

the core state eigenenergies are
   1-  1s -19922.6219  2s  -2832.0061  2p  -2538.0181  3s   -484.5435  3p   -386.4639
       3d   -226.6771
   2-  1s -19922.5760  2s  -2831.9293  2p  -2537.9436  3s   -484.4460  3p   -386.3659
       3d   -226.5789
   3-  1s -19922.6162  2s  -2832.0068  2p  -2538.0186  3s   -484.5449  3p   -386.4654
       3d   -226.6789
   4-  1s -19922.5120  2s  -2831.8900  2p  -2537.9022  3s   -484.4289  3p   -386.3492
       3d   -226.5619
   5-  1s -19922.5467  2s  -2831.9254  2p  -2537.9377  3s   -484.4626  3p   -386.3829
       3d   -226.5957
   6-  1s -19922.6137  2s  -2831.9810  2p  -2537.9935  3s   -484.5193  3p   -386.4394
       3d   -226.6516
   7-  1s -19922.7711  2s  -2832.1676  2p  -2538.1793  3s   -484.7043  3p   -386.6249
       3d   -226.8388
   8-  1s -19922.4981  2s  -2831.8790  2p  -2537.8912  3s   -484.4143  3p   -386.3346
       3d   -226.5477
   9-  1s -19922.4868  2s  -2831.8699  2p  -2537.8819  3s   -484.4087  3p   -386.3291
       3d   -226.5421
  10-  1s -19922.6540  2s  -2832.0438  2p  -2538.0557  3s   -484.5799  3p   -386.5004
       3d   -226.7139
  11-  1s -19922.5104  2s  -2831.8865  2p  -2537.8987  3s   -484.4251  3p   -386.3453
       3d   -226.5580
  12-  1s -19922.5148  2s  -2831.8926  2p  -2537.9050  3s   -484.4284  3p   -386.3487
       3d   -226.5616
  13-  1s -19922.4872  2s  -2831.8663  2p  -2537.8786  3s   -484.4018  3p   -386.3221
       3d   -226.5351
  14-  1s -19922.6634  2s  -2832.0432  2p  -2538.0553  3s   -484.5817  3p   -386.5020
       3d   -226.7150
  15-  1s -19922.6246  2s  -2832.0089  2p  -2538.0209  3s   -484.5462  3p   -386.4665
       3d   -226.6797
  16-  1s -19922.6712  2s  -2832.0361  2p  -2538.0490  3s   -484.5684  3p   -386.4885
       3d   -226.7010
  17-  1s -19922.5782  2s  -2831.9322  2p  -2537.9464  3s   -484.4491  3p   -386.3690
       3d   -226.5820
  18-  1s -19922.6361  2s  -2832.0262  2p  -2538.0380  3s   -484.5638  3p   -386.4843
       3d   -226.6978
  19-  1s -19922.5112  2s  -2831.8956  2p  -2537.9075  3s   -484.4350  3p   -386.3554
       3d   -226.5684
  20-  1s -19922.5283  2s  -2831.9118  2p  -2537.9237  3s   -484.4518  3p   -386.3721
       3d   -226.5851
  21-  1s -19922.7633  2s  -2832.1596  2p  -2538.1712  3s   -484.6969  3p   -386.6174
       3d   -226.8313
  22-  1s -19922.6120  2s  -2831.9816  2p  -2537.9940  3s   -484.5209  3p   -386.4410
       3d   -226.6533
  23-  1s -19922.5058  2s  -2831.8873  2p  -2537.8996  3s   -484.4218  3p   -386.3421
       3d   -226.5553
  24-  1s -19922.4900  2s  -2831.8664  2p  -2537.8786  3s   -484.4044  3p   -386.3246
       3d   -226.5373
  25-  1s -19922.6363  2s  -2832.0248  2p  -2538.0367  3s   -484.5612  3p   -386.4817
       3d   -226.6951
  26-  1s -19922.5045  2s  -2831.8801  2p  -2537.8923  3s   -484.4187  3p   -386.3389
       3d   -226.5516
  27-  1s -19922.5514  2s  -2831.9344  2p  -2537.9466  3s   -484.4688  3p   -386.3892
       3d   -226.6025
  28-  1s -19922.4791  2s  -2831.8589  2p  -2537.8711  3s   -484.3950  3p   -386.3153
       3d   -226.5284
  29-  1s -19922.2142  2s  -2831.4644  2p  -2537.4826  3s   -483.9717  3p   -385.8902
       3d   -226.0988
  30-  1s -19922.7513  2s  -2832.1448  2p  -2538.1571  3s   -484.6735  3p   -386.5940
       3d   -226.8083
  31-  1s -37399.1494  2s  -5940.4262  2p  -5335.0858  3s  -1258.6649  3p  -1063.2768
       3d   -780.4557  4s   -243.9947  4p   -180.1767  4d    -86.6767
  32-  1s -37399.0812  2s  -5940.3584  2p  -5335.0181  3s  -1258.5971  3p  -1063.2090
       3d   -780.3879  4s   -243.9264  4p   -180.1084  4d    -86.6085
  33-  1s -37397.4864  2s  -5938.7610  2p  -5333.4195  3s  -1257.0193  3p  -1061.6311
       3d   -778.8074  4s   -242.3884  4p   -178.5729  4d    -85.0765
  34-  1s -37397.8740  2s  -5939.1488  2p  -5333.8077  3s  -1257.4022  3p  -1062.0141
       3d   -779.1909  4s   -242.7629  4p   -178.9472  4d    -85.4498
  35-  1s -37399.1226  2s  -5940.4008  2p  -5335.0604  3s  -1258.6391  3p  -1063.2510
       3d   -780.4301  4s   -243.9677  4p   -180.1497  4d    -86.6503
  36-  1s -37399.0172  2s  -5940.2906  2p  -5334.9502  3s  -1258.5324  3p  -1063.1443
       3d   -780.3226  4s   -243.8682  4p   -180.0504  4d    -86.5492
  37-  1s -71853.7431  2s -12502.4441  2p -10921.9024  3s  -2907.2963  3p  -2439.7237
       3d  -1911.8535  4s   -609.8086  4p   -455.2994  4d   -261.0421  4f    -43.7687
  38-  1s -71853.8437  2s -12502.5491  2p -10922.0072  3s  -2907.4042  3p  -2439.8316
       3d  -1911.9612  4s   -609.9220  4p   -455.4134  4d   -261.1570  4f    -43.8855
  39-  1s -71853.7275  2s -12502.4080  2p -10921.8671  3s  -2907.2574  3p  -2439.6848
       3d  -1911.8139  4s   -609.7703  4p   -455.2606  4d   -261.0023  4f    -43.7303
  40-  1s -71853.7205  2s -12502.4006  2p -10921.8597  3s  -2907.2501  3p  -2439.6775
       3d  -1911.8065  4s   -609.7631  4p   -455.2534  4d   -260.9951  4f    -43.7231
  41-  1s -71853.8337  2s -12502.5384  2p -10921.9965  3s  -2907.3936  3p  -2439.8210
       3d  -1911.9506  4s   -609.9115  4p   -455.4029  4d   -261.1464  4f    -43.8749
  42-  1s -71853.2937  2s -12501.9626  2p -10921.4217  3s  -2906.8189  3p  -2439.2464
       3d  -1911.3736  4s   -609.3427  4p   -454.8337  4d   -260.5757  4f    -43.3075
```

A level's depth is the Fermi level less its own energy:

| Site | Shell | Depth in r²SCAN (eV) | Depth in LAK (eV) |
| --- | --- | --- | --- |
| Mo1 | 3d | 231.757 | 236.035 |
| Mo2 | 3d | 231.664 | 235.936 |
| Mo3 | 3d | 231.764 | 236.036 |
| Mo4 | 3d | 231.663 | 235.919 |
| Mo5 | 3d | 231.689 | 235.953 |
| Mo6 | 3d | 231.746 | 236.009 |
| Mo7 | 3d | 231.909 | 236.196 |
| Mo8 | 3d | 231.639 | 235.905 |
| Mo9 | 3d | 231.640 | 235.900 |
| Mo10 | 3d | 231.795 | 236.071 |
| Mo11 | 3d | 231.656 | 235.916 |
| Mo12 | 3d | 231.656 | 235.919 |
| Mo13 | 3d | 231.631 | 235.893 |
| Mo14 | 3d | 231.797 | 236.073 |
| Mo15 | 3d | 231.758 | 236.037 |
| Mo16 | 3d | 231.790 | 236.059 |
| Mo17 | 3d | 231.667 | 235.940 |
| Mo18 | 3d | 231.783 | 236.055 |
| Mo19 | 3d | 231.668 | 235.926 |
| Mo20 | 3d | 231.684 | 235.943 |
| Mo21 | 3d | 231.902 | 236.189 |
| Mo22 | 3d | 231.748 | 236.011 |
| Mo23 | 3d | 231.645 | 235.913 |
| Mo24 | 3d | 231.636 | 235.895 |
| Mo25 | 3d | 231.778 | 236.053 |
| Mo26 | 3d | 231.650 | 235.909 |
| Mo27 | 3d | 231.691 | 235.960 |
| Mo28 | 3d | 231.626 | 235.886 |
| Mo29 | 3d | 231.213 | 235.456 |
| Mo30 | 3d | 231.873 | 236.166 |
| Ba1 | 3d | 782.615 | 789.813 |
| Ba2 | 3d | 782.516 | 789.745 |
| Ba3 | 3d | 780.966 | 788.165 |
| Ba4 | 3d | 781.340 | 788.548 |
| Ba5 | 3d | 782.555 | 789.788 |
| Ba6 | 3d | 782.456 | 789.680 |
| Re1 | 4f | 49.411 | 53.126 |
| Re2 | 4f | 49.530 | 53.243 |
| Re3 | 4f | 49.360 | 53.088 |
| Re4 | 4f | 49.353 | 53.081 |
| Re5 | 4f | 49.521 | 53.232 |
| Re6 | 4f | 48.958 | 52.665 |

## Mo, a competing phase

Within 0.02 Å its space group is Im-3m, and its cell of 1 atom has these vectors in Å, which fix x, y and z: a₁ = (-1.5720, 1.5720, 1.5720); a₂ = (1.5720, -1.5720, 1.5720); a₃ = (1.5720, 1.5720, -1.5720). Each atom's number in VASP's tables for this cell (a supercell has its own), its site and its fractional coordinates are:

```
  1 Mo1   0.00000 0.00000 0.00000
```

| Site | Atoms in the cell | Neighbours (within 1.2 times either atom's nearest, as they are or scaled by covalent radii, with no atom but hydrogen between; a cation among anions lists only those) |
| --- | --- | --- |
| Mo1 | 1 | 8 Mo at 2.72 Å; 6 Mo at 3.14 Å |

The ground state in r²SCAN, on a 15×15×15 mesh, where the Fermi level is at 12.4122 eV. Its core levels, by atom, are:

```
       N       E                     dE             d eps       ncg     rms          rms(c)
DAV:   7    -0.268589194142E+02    0.15425E-06   -0.54326E-08  2376   0.314E-03
   1 F= -.26858919E+02 E0= -.26857259E+02  d E =-.332021E-02

the core state eigenenergies are
   1-  1s -19900.4614  2s  -2818.5041  2p  -2523.5307  3s   -476.7451  3p   -378.7937
       3d   -219.1966
```

The ground state in LAK, on a 15×15×15 mesh, where the Fermi level is at 12.6472 eV. Its core levels, by atom, are:

```
       N       E                     dE             d eps       ncg     rms          rms(c)
DAV:   9     0.149072943819E+02   -0.89158E-07   -0.87449E-09  2196   0.170E-03
   1 F= 0.14907294E+02 E0= 0.14908873E+02  d E =-.315742E-02

the core state eigenenergies are
   1-  1s -19919.1769  2s  -2828.5567  2p  -2534.5690  3s   -481.0908  3p   -383.0111
       3d   -223.2243
```

A level's depth is the Fermi level less its own energy:

| Site | Shell | Depth in r²SCAN (eV) | Depth in LAK (eV) |
| --- | --- | --- | --- |
| Mo1 | 3d | 231.609 | 235.871 |

## Ba, a competing phase

Within 0.02 Å its space group is Im-3m, and its cell of 1 atom has these vectors in Å, which fix x, y and z: a₁ = (-2.5138, 2.5138, 2.5138); a₂ = (2.5138, -2.5138, 2.5138); a₃ = (2.5138, 2.5138, -2.5138). Each atom's number in VASP's tables for this cell (a supercell has its own), its site and its fractional coordinates are:

```
  1 Ba1   0.00000 0.00000 0.00000
```

| Site | Atoms in the cell | Neighbours (within 1.2 times either atom's nearest, as they are or scaled by covalent radii, with no atom but hydrogen between; a cation among anions lists only those) |
| --- | --- | --- |
| Ba1 | 1 | 8 Ba at 4.35 Å; 6 Ba at 5.03 Å |

The ground state in r²SCAN, on a 9×9×9 mesh, where the Fermi level is at 3.3913 eV. Its core levels, by atom, are:

```
       N       E                     dE             d eps       ncg     rms          rms(c)
DAV:  10    -0.277627639160E+02    0.10370E-06   -0.11572E-08  1320   0.113E-03
   1 F= -.27762764E+02 E0= -.27759750E+02  d E =-.602850E-02

the core state eigenenergies are
   1-  1s -37378.7513  2s  -5931.1484  2p  -5324.6019  3s  -1258.3937  3p  -1062.7763
       3d   -779.0440  4s   -246.4953  4p   -182.7850  4d    -89.7511
```

The ground state in LAK, on a 9×9×9 mesh, where the Fermi level is at 3.4938 eV. Its core levels, by atom, are:

```
       N       E                     dE             d eps       ncg     rms          rms(c)
DAV:   8     0.357022814780E+02    0.18194E-06   -0.12016E-07  1624   0.388E-03
   1 F= 0.35702281E+02 E0= 0.35705159E+02  d E =-.575496E-02

the core state eigenenergies are
   1-  1s -37404.8098  2s  -5946.0859  2p  -5340.7456  3s  -1264.3238  3p  -1068.9357
       3d   -786.1146  4s   -249.6517  4p   -185.8335  4d    -92.3329
```

A level's depth is the Fermi level less its own energy:

| Site | Shell | Depth in r²SCAN (eV) | Depth in LAK (eV) |
| --- | --- | --- | --- |
| Ba1 | 3d | 782.435 | 789.608 |

## Re, a competing phase

Within 0.02 Å its space group is P63/mmc, and its cell of 2 atoms has these vectors in Å, which fix x, y and z: a₁ = (2.7554, 0.0000, 0.0000); a₂ = (-1.3777, 2.3863, 0.0000); a₃ = (0.0000, 0.0000, 4.4431). Each atom's number in VASP's tables for this cell (a supercell has its own), its site and its fractional coordinates are:

```
  1 Re1   0.33333 0.66667 0.75000
  2 Re1   0.66667 0.33333 0.25000
```

| Site | Atoms in the cell | Neighbours (within 1.2 times either atom's nearest, as they are or scaled by covalent radii, with no atom but hydrogen between; a cation among anions lists only those) |
| --- | --- | --- |
| Re1 | 2 | 12 Re at 2.73–2.76 Å |

The ground state in r²SCAN, on a 14×14×8 mesh, where the Fermi level is at 12.9415 eV. Its core levels, by atom, are:

```
       N       E                     dE             d eps       ncg     rms          rms(c)
DAV:  11    -0.108192714251E+03    0.33790E-06   -0.12536E-09  2778   0.344E-04
   1 F= -.10819271E+03 E0= -.10818927E+03  d E =-.688014E-02

the core state eigenenergies are
   1-  1s -71815.4146  2s -12477.1294  2p -10894.6115  3s  -2893.5153  3p  -2425.4320
       3d  -1896.2565  4s   -600.8316  4p   -446.3645  4d   -252.1388  4f    -35.7763
   2-  1s -71815.4148  2s -12477.1295  2p -10894.6117  3s  -2893.5154  3p  -2425.4321
       3d  -1896.2566  4s   -600.8317  4p   -446.3646  4d   -252.1389  4f    -35.7764
```

The ground state in LAK, on a 14×14×8 mesh, where the Fermi level is at 13.2122 eV. Its core levels, by atom, are:

```
       N       E                     dE             d eps       ncg     rms          rms(c)
DAV:  16     0.919910119447E+02   -0.17602E-06   -0.44940E-09  2742   0.608E-04
   1 F= 0.91991012E+02 E0= 0.91994750E+02  d E =-.747589E-02

the core state eigenenergies are
   1-  1s -71849.1475  2s -12497.8536  2p -10917.3111  3s  -2902.7194  3p  -2435.1469
       3d  -1907.2748  4s   -605.2599  4p   -450.7532  4d   -256.4984  4f    -39.2321
   2-  1s -71849.1477  2s -12497.8537  2p -10917.3113  3s  -2902.7195  3p  -2435.1470
       3d  -1907.2749  4s   -605.2600  4p   -450.7534  4d   -256.4985  4f    -39.2322
```

A level's depth is the Fermi level less its own energy:

| Site | Shell | Depth in r²SCAN (eV) | Depth in LAK (eV) |
| --- | --- | --- | --- |
| Re1 | 4f | 48.718 | 52.444 |

## Shifts

A shift is a site's depth less the mean of that element's depths in the reference, weighted by atoms.

| Line | Phase | Site | Atoms | Reference | That shell's level, without the hole (eV) |
| --- | --- | --- | --- | --- | --- |
| Mo 3d | F1-1 | Mo1 | 2 | Mo | +0.17 ± 0.03 |
| Mo 3d | F1-1 | Mo2 | 2 | Mo | +0.16 ± 0.03 |
| Mo 3d | F1-1 | Mo3 | 2 | Mo | +0.21 ± 0.01 |
| Mo 3d | F1-1 | Mo4 | 1 | Mo | +0.09 ± 0.01 |
| Mo 3d | F1-1 | Mo5 | 2 | Mo | +0.20 ± 0.01 |
| Mo 3d | F1-1 | Mo6 | 1 | Mo | +0.07 ± 0.01 |
| Mo 3d | F1-1 | Mo7 | 2 | Mo | +0.19 ± 0.01 |
| Mo 3d | F1-1 | Mo8 | 1 | Mo | +0.03 ± 0.01 |
| Mo 3d | F1-1 | Mo9 | 2 | Mo | +0.18 ± 0.01 |
| Mo 3d | F1-1 | Mo10 | 2 | Mo | +0.16 ± 0.03 |
| Mo 3d | F1-1 | Mo11 | 1 | Mo | +0.04 ± 0.01 |
| Mo 3d | F1-1 | Mo12 | 2 | Mo | +0.07 ± <0.01 |
| Mo 3d | F1-1 | Mo13 | 2 | Mo | +0.16 ± 0.03 |
| Mo 3d | F1-1 | Mo14 | 1 | Mo | +0.14 ± 0.02 |
| Mo 3d | F1-1 | Mo15 | 1 | Mo | +0.15 ± 0.02 |
| Mo 3d | F1-1 | Mo16 | 1 | Mo | +0.12 ± 0.01 |
| Mo 3d | F1-1 | Mo17 | 1 | Mo | +0.07 ± 0.01 |
| Mo 3d | F1-1 | Mo18 | 1 | Mo | +0.07 ± <0.01 |
| Mo 3d | F1-1 | Mo19 | 1 | Mo | +0.04 ± 0.01 |
| Mo 3d | F1-1 | Mo20 | 1 | Mo | +0.14 ± 0.01 |
| Mo 3d | F1-1 | Mo21 | 1 | Mo | +0.08 ± 0.01 |
| Mo 3d | F1-345 | Mo1 | 1 | Mo | +0.27 ± 0.05 |
| Mo 3d | F1-345 | Mo2 | 1 | Mo | +0.08 ± 0.01 |
| Mo 3d | F1-345 | Mo3 | 1 | Mo | +0.04 ± <0.01 |
| Mo 3d | F1-345 | Mo4 | 1 | Mo | +0.19 ± 0.01 |
| Mo 3d | F1-345 | Mo5 | 1 | Mo | +0.18 ± 0.03 |
| Mo 3d | F1-345 | Mo6 | 1 | Mo | +0.17 ± <0.01 |
| Mo 3d | F1-345 | Mo7 | 1 | Mo | +0.03 ± <0.01 |
| Mo 3d | F1-345 | Mo8 | 1 | Mo | +0.05 ± 0.01 |
| Mo 3d | F1-345 | Mo9 | 1 | Mo | +0.14 ± 0.02 |
| Mo 3d | F1-345 | Mo10 | 1 | Mo | +0.17 ± <0.01 |
| Mo 3d | F1-345 | Mo11 | 1 | Mo | +0.16 ± 0.02 |
| Mo 3d | F1-345 | Mo12 | 1 | Mo | +0.18 ± 0.02 |
| Mo 3d | F1-345 | Mo13 | 1 | Mo | +0.15 ± 0.03 |
| Mo 3d | F1-345 | Mo14 | 1 | Mo | +0.15 ± 0.03 |
| Mo 3d | F1-345 | Mo15 | 1 | Mo | +0.14 ± 0.02 |
| Mo 3d | F1-345 | Mo16 | 1 | Mo | +0.28 ± 0.05 |
| Mo 3d | F1-345 | Mo17 | 1 | Mo | +0.17 ± 0.02 |
| Mo 3d | F1-345 | Mo18 | 1 | Mo | +0.08 ± 0.01 |
| Mo 3d | F1-345 | Mo19 | 1 | Mo | +0.03 ± <0.01 |
| Mo 3d | F1-345 | Mo20 | 1 | Mo | +0.19 ± 0.01 |
| Mo 3d | F1-345 | Mo21 | 1 | Mo | +0.17 ± 0.01 |
| Mo 3d | F1-345 | Mo22 | 1 | Mo | +0.03 ± <0.01 |
| Mo 3d | F1-345 | Mo23 | 1 | Mo | +0.05 ± 0.01 |
| Mo 3d | F1-345 | Mo24 | 1 | Mo | +0.17 ± 0.02 |
| Mo 3d | F1-345 | Mo25 | 1 | Mo | +0.18 ± 0.01 |
| Mo 3d | F1-345 | Mo26 | 1 | Mo | +0.14 ± <0.01 |
| Mo 3d | F1-345 | Mo27 | 1 | Mo | +0.17 ± 0.02 |
| Mo 3d | F1-345 | Mo28 | 1 | Mo | +0.19 ± 0.02 |
| Mo 3d | F1-345 | Mo29 | 1 | Mo | +0.15 ± <0.01 |
| Mo 3d | F1-345 | Mo30 | 1 | Mo | -0.39 ± 0.01 |
| Mo 3d | F1-1470 | Mo1 | 1 | Mo | +0.15 ± 0.01 |
| Mo 3d | F1-1470 | Mo2 | 1 | Mo | +0.05 ± 0.01 |
| Mo 3d | F1-1470 | Mo3 | 1 | Mo | +0.15 ± 0.01 |
| Mo 3d | F1-1470 | Mo4 | 1 | Mo | +0.05 ± 0.01 |
| Mo 3d | F1-1470 | Mo5 | 1 | Mo | +0.08 ± <0.01 |
| Mo 3d | F1-1470 | Mo6 | 1 | Mo | +0.14 ± <0.01 |
| Mo 3d | F1-1470 | Mo7 | 1 | Mo | +0.30 ± 0.03 |
| Mo 3d | F1-1470 | Mo8 | 1 | Mo | +0.03 ± <0.01 |
| Mo 3d | F1-1470 | Mo9 | 1 | Mo | +0.03 ± <0.01 |
| Mo 3d | F1-1470 | Mo10 | 1 | Mo | +0.19 ± 0.01 |
| Mo 3d | F1-1470 | Mo11 | 1 | Mo | +0.05 ± <0.01 |
| Mo 3d | F1-1470 | Mo12 | 1 | Mo | +0.05 ± <0.01 |
| Mo 3d | F1-1470 | Mo13 | 1 | Mo | +0.02 ± <0.01 |
| Mo 3d | F1-1470 | Mo14 | 1 | Mo | +0.19 ± 0.01 |
| Mo 3d | F1-1470 | Mo15 | 1 | Mo | +0.15 ± 0.02 |
| Mo 3d | F1-1470 | Mo16 | 1 | Mo | +0.18 ± 0.01 |
| Mo 3d | F1-1470 | Mo17 | 1 | Mo | +0.06 ± 0.01 |
| Mo 3d | F1-1470 | Mo18 | 1 | Mo | +0.17 ± 0.01 |
| Mo 3d | F1-1470 | Mo19 | 1 | Mo | +0.06 ± 0.01 |
| Mo 3d | F1-1470 | Mo20 | 1 | Mo | +0.08 ± <0.01 |
| Mo 3d | F1-1470 | Mo21 | 1 | Mo | +0.29 ± 0.02 |
| Mo 3d | F1-1470 | Mo22 | 1 | Mo | +0.14 ± <0.01 |
| Mo 3d | F1-1470 | Mo23 | 1 | Mo | +0.04 ± 0.01 |
| Mo 3d | F1-1470 | Mo24 | 1 | Mo | +0.03 ± <0.01 |
| Mo 3d | F1-1470 | Mo25 | 1 | Mo | +0.17 ± 0.01 |
| Mo 3d | F1-1470 | Mo26 | 1 | Mo | +0.04 ± <0.01 |
| Mo 3d | F1-1470 | Mo27 | 1 | Mo | +0.08 ± 0.01 |
| Mo 3d | F1-1470 | Mo28 | 1 | Mo | +0.02 ± <0.01 |
| Mo 3d | F1-1470 | Mo29 | 1 | Mo | -0.40 ± 0.02 |
| Mo 3d | F1-1470 | Mo30 | 1 | Mo | +0.26 ± 0.03 |
| Mo 3d | Mo | Mo1 | 1 | Mo | the reference |
| Ba 3d | F1-1 | Ba1 | 1 | Ba | +0.14 ± 0.04 |
| Ba 3d | F1-1 | Ba2 | 1 | Ba | +0.07 ± 0.06 |
| Ba 3d | F1-1 | Ba3 | 1 | Ba | -1.22 ± 0.03 |
| Ba 3d | F1-1 | Ba4 | 1 | Ba | -1.23 ± 0.03 |
| Ba 3d | F1-1 | Ba5 | 1 | Ba | +0.07 ± 0.07 |
| Ba 3d | F1-1 | Ba6 | 1 | Ba | +0.15 ± 0.03 |
| Ba 3d | F1-345 | Ba1 | 1 | Ba | +0.16 ± 0.03 |
| Ba 3d | F1-345 | Ba2 | 1 | Ba | +0.09 ± 0.07 |
| Ba 3d | F1-345 | Ba3 | 1 | Ba | -1.21 ± 0.03 |
| Ba 3d | F1-345 | Ba4 | 1 | Ba | -1.09 ± 0.04 |
| Ba 3d | F1-345 | Ba5 | 1 | Ba | +0.10 ± 0.06 |
| Ba 3d | F1-345 | Ba6 | 1 | Ba | +0.18 ± 0.04 |
| Ba 3d | F1-1470 | Ba1 | 1 | Ba | +0.18 ± 0.03 |
| Ba 3d | F1-1470 | Ba2 | 1 | Ba | +0.08 ± 0.06 |
| Ba 3d | F1-1470 | Ba3 | 1 | Ba | -1.47 ± 0.03 |
| Ba 3d | F1-1470 | Ba4 | 1 | Ba | -1.09 ± 0.03 |
| Ba 3d | F1-1470 | Ba5 | 1 | Ba | +0.12 ± 0.06 |
| Ba 3d | F1-1470 | Ba6 | 1 | Ba | +0.02 ± 0.05 |
| Ba 3d | Ba | Ba1 | 1 | Ba | the reference |
| Re 4f | F1-1 | Re1 | 1 | Re | +0.71 ± 0.01 |
| Re 4f | F1-1 | Re2 | 1 | Re | +0.79 ± 0.01 |
| Re 4f | F1-1 | Re3 | 1 | Re | +0.79 ± 0.01 |
| Re 4f | F1-1 | Re4 | 1 | Re | +0.07 ± 0.03 |
| Re 4f | F1-1 | Re5 | 1 | Re | +0.07 ± 0.03 |
| Re 4f | F1-1 | Re6 | 1 | Re | +0.70 ± 0.01 |
| Re 4f | F1-345 | Re1 | 1 | Re | +0.70 ± <0.01 |
| Re 4f | F1-345 | Re2 | 1 | Re | +0.78 ± 0.01 |
| Re 4f | F1-345 | Re3 | 1 | Re | +0.80 ± 0.01 |
| Re 4f | F1-345 | Re4 | 1 | Re | +0.80 ± <0.01 |
| Re 4f | F1-345 | Re5 | 1 | Re | +0.08 ± 0.03 |
| Re 4f | F1-345 | Re6 | 1 | Re | +0.70 ± <0.01 |
| Re 4f | F1-1470 | Re1 | 1 | Re | +0.69 ± 0.01 |
| Re 4f | F1-1470 | Re2 | 1 | Re | +0.81 ± 0.01 |
| Re 4f | F1-1470 | Re3 | 1 | Re | +0.64 ± <0.01 |
| Re 4f | F1-1470 | Re4 | 1 | Re | +0.64 ± <0.01 |
| Re 4f | F1-1470 | Re5 | 1 | Re | +0.80 ± 0.01 |
| Re 4f | F1-1470 | Re6 | 1 | Re | +0.24 ± 0.02 |
| Re 4f | Re | Re1 | 2 | Re | the reference |

## Wall times

Each is the whole time from the start to the converged result. Like runs can differ several times over from one machine to another.

```
VASP, r²SCAN, core levels, BaReMo5 (F1-1), 42 atoms, 500 eV, 8×8×1 k-points: 168.0 min on 16 virtual CPU cores (AMD EPYC)
VASP, LAK, core levels, BaReMo5 (F1-1), 42 atoms, 500 eV, 8×8×1 k-points: 109.1 min on 16 virtual CPU cores (AMD EPYC)
VASP, r²SCAN, core levels, BaReMo5 (F1-345), 42 atoms, 500 eV, 8×8×1 k-points: 72.1 min on 60 virtual CPU cores (AMD EPYC)
VASP, LAK, core levels, BaReMo5 (F1-345), 42 atoms, 500 eV, 8×8×1 k-points: 103.8 min on 60 virtual CPU cores (AMD EPYC)
VASP, r²SCAN, core levels, BaReMo5 (F1-1470), 42 atoms, 500 eV, 8×8×1 k-points: 96.5 min on 16 virtual CPU cores (AMD EPYC)
VASP, LAK, core levels, BaReMo5 (F1-1470), 42 atoms, 500 eV, 8×8×1 k-points: 155.2 min on 16 virtual CPU cores (AMD EPYC)
VASP, r²SCAN, core levels, Mo, 1 atoms, 500 eV, 15×15×15 k-points: 0.13 min on 16 virtual CPU cores (AMD EPYC)
VASP, LAK, core levels, Mo, 1 atoms, 500 eV, 15×15×15 k-points: 0.20 min on 16 virtual CPU cores (AMD EPYC)
VASP, r²SCAN, core levels, Ba, 1 atoms, 500 eV, 9×9×9 k-points: 0.27 min on 16 virtual CPU cores (Intel(R) Xeon(R) Processor)
VASP, LAK, core levels, Ba, 1 atoms, 500 eV, 9×9×9 k-points: 0.28 min on 16 virtual CPU cores (AMD EPYC)
VASP, r²SCAN, core levels, Re, 2 atoms, 500 eV, 14×14×8 k-points: 0.17 min on 16 virtual CPU cores (AMD EPYC)
VASP, LAK, core levels, Re, 2 atoms, 500 eV, 14×14×8 k-points: 0.43 min on 16 virtual CPU cores (AMD EPYC)
```
